# The study of a defect in HSE06 for F1-3: Na8Li7Ga7Cu8Br30

Its other runs
| Program | Run | Functional | Cutoff or basis | Atoms | k-mesh | Charge | Energy (eV) | Levels round the gap (eV) |
| --- | --- | --- | --- | --- | --- | --- | --- | --- |
| VASP | supercell | pbesol | 300 eV | 60 | one point |  | −194.89725 | 1.293 1.476 3.164 3.522 |
| VASP | supercell | pbesol | 300 eV | 59 | one point | +1 | −192.15885 | 1.092 1.352 1.592 3.265 |
| VASP | supercell | pbesol | 300 eV | 59 | one point | +1 | −192.07500 | 1.127 1.185 1.485 3.345 |
| VASP | supercell | pbesol | 300 eV | 59 | one point | +1 | −191.92470 | 1.210 1.327 1.788 3.295 |
| VASP | supercell | pbesol | 300 eV | 59 | one point | +1 | −192.15876 | 1.087 1.348 1.588 3.269 |
| VASP | supercell | pbesol | 300 eV | 59 | one point | +1 | −192.15940 | 1.092 1.351 1.593 3.271 |
| VASP | supercell | pbesol | 300 eV | 59 | one point | +1 | −192.00877 | 1.019 1.219 3.177 3.571; 0.923 1.030 1.165 1.439 |
| VASP | supercell | pbesol | 300 eV | 59 | one point | +3 | −195.38137 | 1.141 1.192 1.852 2.413 |
| VASP | supercell | pbesol | 300 eV | 59 | one point | +3 | −195.38379 | 1.139 1.195 1.853 2.489 |
| VASP | supercell | pbesol | 300 eV | 59 | one point | +3 | −195.38297 | 1.141 1.191 1.853 2.416 |
| VASP | supercell | pbesol | 300 eV | 59 | one point | -1 | −189.48034 | 1.201 1.355 3.225 3.410 |
| VASP | supercell | pbesol | 300 eV | 59 | one point | -1 | −189.48175 | 1.207 1.355 3.222 3.424 |
| VASP | supercell | pbesol | 300 eV | 59 | one point | -1 | −189.48042 | 1.207 1.357 3.229 3.414 |
| VASP | supercell | pbesol | 300 eV | 59 | one point |  | −190.80478 | 1.141 1.240 3.225 3.536; 1.033 1.229 1.366 3.236 |
| VASP | supercell | pbesol | 300 eV | 59 | one point |  | −190.80415 | 1.135 1.230 3.228 3.521; 1.030 1.225 1.351 3.239 |
| VASP | supercell | pbesol | 300 eV | 59 | one point |  | −190.80468 | 1.151 1.252 3.231 3.548; 1.038 1.237 1.380 3.241 |
| VASP | supercell | pbesol | 300 eV | 59 | one point | +2 | −193.46020 | 1.075 1.143 1.909 3.177; 1.016 1.127 1.307 1.911 |
| VASP | supercell | pbesol | 300 eV | 59 | one point | +2 | −193.66542 | 1.182 1.574 1.887 3.240; 1.040 1.207 1.799 1.893 |
| VASP | supercell | r2scan+rvv10 | 330 eV | 60 | one point |  | −660.43772 | 1.397 1.575 3.318 3.868 |
| VASP | supercell | r2scan+rvv10 | 330 eV | 59 | one point | +1 | −651.52286 | 1.199 1.488 1.742 3.634 |
| VASP | supercell | r2scan+rvv10 | 330 eV | 59 | one point | -1 | −648.64711 | 1.308 1.467 3.579 3.735 |
| VASP | supercell | r2scan+rvv10 | 330 eV | 59 | one point |  | −650.10422 | 1.197 1.299 3.587 3.845; 1.157 1.390 1.530 3.597 |
